# A search under pressure: Rb3Cu2SeBr3

DFT here is VASP in r²SCAN+rVV10.

S133 at 5 GPa, as DFT relaxed it:
Pc; a 28.742, b 5.550, c 5.490, α 90.0, β 90.6, γ 90.0
Rb 2a 0.549 0.250 0.069
Rb 2a 0.282 0.251 0.055
Rb 2a 0.682 0.251 0.076
Rb 2a 0.415 0.250 0.062
Rb 2a 0.814 0.262 0.085
Rb 2a 0.149 0.257 0.047
Cu 2a 0.935 0.884 0.728
Cu 2a 0.975 0.737 0.103
Cu 2a 0.919 0.454 0.892
Cu 2a 0.025 0.972 0.814
Se 2a 0.883 0.788 0.081
Se 2a 0.998 0.315 0.029
Br 2a 0.216 0.752 0.051
Br 2a 0.349 0.750 0.058
Br 2a 0.749 0.754 0.081
Br 2a 0.616 0.750 0.073
Br 2a 0.483 0.750 0.065
Br 2a 0.087 0.763 0.045
Rb has 8 Se/Br at 3.27–3.53 Å; Cu has 3 or 4 Se/Br at 2.36–2.75 Å; Cu–Cu contacts of 2.46–2.50 Å.

VASP's OSZICAR for S133 at 5 GPa, and the stress from its OUTCAR, to which the script adds a correction for the finite basis (the Pulay stress):
       N       E                     dE             d eps       ncg     rms          rms(c)
DAV:   1    -0.541273347481E+03   -0.54127E+03   -0.25593E+01  5064   0.266E+01    0.783E+01
DAV:   2    -0.658575083300E+03   -0.11730E+03   -0.61601E+02  4936   0.797E+01    0.846E+01
DAV:   3    -0.635636054062E+03    0.22939E+02   -0.14911E+03  5468   0.101E+02    0.360E+02
DAV:   4    -0.883564506808E+03   -0.24793E+03   -0.81877E+02  5000   0.549E+01    0.312E+02
DAV:   5    -0.572488153279E+03    0.31108E+03   -0.25261E+02  5840   0.409E+01    0.121E+02
DAV:   6    -0.559663499298E+03    0.12825E+02   -0.12135E+02  5592   0.602E+01    0.749E+01
DAV:   7    -0.544711142214E+03    0.14952E+02   -0.21928E+02  5696   0.632E+01    0.500E+01
DAV:   8    -0.535936600555E+03    0.87745E+01   -0.59402E+01  5744   0.353E+01    0.295E+01
DAV:   9    -0.535371030214E+03    0.56557E+00   -0.12121E+01  6032   0.173E+01    0.217E+01
DAV:  10    -0.534861283861E+03    0.50975E+00   -0.25610E+00  5424   0.111E+01    0.172E+01
DAV:  11    -0.534687172462E+03    0.17411E+00   -0.86412E-01  5352   0.591E+00    0.135E+01
DAV:  12    -0.534548103845E+03    0.13907E+00   -0.36317E-01  5672   0.425E+00    0.129E+01
DAV:  13    -0.534488989835E+03    0.59114E-01   -0.29950E-01  5456   0.582E+00    0.122E+01
DAV:  14    -0.534423161929E+03    0.65828E-01   -0.58142E-01  4640   0.401E+00    0.107E+01
DAV:  15    -0.534424846611E+03   -0.16847E-02   -0.20660E-01  5464   0.152E+00    0.115E+01
DAV:  16    -0.534383905258E+03    0.40941E-01   -0.24418E-02  5752   0.209E+00    0.121E+01
DAV:  17    -0.534382039471E+03    0.18658E-02   -0.14416E-01  5792   0.474E+00    0.138E+01
DAV:  18    -0.534408736052E+03   -0.26697E-01   -0.10912E-01  5104   0.129E+00    0.155E+01
DAV:  19    -0.534423135449E+03   -0.14399E-01   -0.28510E-02  5416   0.754E-01    0.166E+01
DAV:  20    -0.534440769291E+03   -0.17634E-01   -0.69227E-03  5400   0.700E-01    0.176E+01
DAV:  21    -0.534542585273E+03   -0.10182E+00   -0.52599E-02  5744   0.313E+00    0.210E+01
DAV:  22    -0.534497481728E+03    0.45104E-01   -0.21751E-02  5144   0.142E+00    0.200E+01
DAV:  23    -0.534474931281E+03    0.22550E-01   -0.75269E-03  5560   0.540E-01    0.192E+01
DAV:  24    -0.534454340865E+03    0.20590E-01   -0.63339E-03  5056   0.605E-01    0.181E+01
DAV:  25    -0.534347027180E+03    0.10731E+00   -0.74655E-02  5752   0.329E+00    0.114E+01
DAV:  26    -0.534342610578E+03    0.44166E-02   -0.85829E-02  5256   0.104E+00    0.994E+00
DAV:  27    -0.534342664299E+03   -0.53721E-04   -0.11550E-02  4736   0.365E-01    0.966E+00
DAV:  28    -0.534340881870E+03    0.17824E-02   -0.10741E-03  5616   0.238E-01    0.956E+00
DAV:  29    -0.534333265232E+03    0.76166E-02   -0.85349E-03  5176   0.404E-01    0.813E+00
DAV:  30    -0.534315419754E+03    0.17845E-01   -0.15571E-02  5240   0.139E+00    0.473E+00
DAV:  31    -0.534305006149E+03    0.10414E-01   -0.20067E-02  5688   0.111E+00    0.343E+00
DAV:  32    -0.534298460740E+03    0.65454E-02   -0.12267E-02  6168   0.117E+00    0.222E+00
DAV:  33    -0.534297238143E+03    0.12226E-02   -0.14054E-02  5576   0.657E-01    0.147E+00
DAV:  34    -0.534296672100E+03    0.56604E-03   -0.19824E-03  4744   0.213E-01    0.134E+00
DAV:  35    -0.534296293923E+03    0.37818E-03   -0.25524E-04  5504   0.828E-02    0.118E+00
DAV:  36    -0.534295674616E+03    0.61931E-03   -0.69711E-05  4464   0.892E-02    0.119E+00
DAV:  37    -0.534292568341E+03    0.31063E-02   -0.11990E-03  5784   0.430E-01    0.942E-01
DAV:  38    -0.534290025964E+03    0.25424E-02   -0.32294E-03  6160   0.547E-01    0.495E-01
DAV:  39    -0.534289280121E+03    0.74584E-03   -0.29252E-03  5800   0.394E-01    0.378E-01
DAV:  40    -0.534289050232E+03    0.22989E-03   -0.56783E-04  6072   0.181E-01    0.284E-01
DAV:  41    -0.534288900055E+03    0.15018E-03   -0.29827E-04  5768   0.151E-01    0.206E-01
DAV:  42    -0.534288246879E+03    0.65318E-03   -0.45917E-04  5672   0.338E-01    0.349E-01
DAV:  43    -0.534288019530E+03    0.22735E-03   -0.13238E-03  5536   0.192E-01    0.346E-01
DAV:  44    -0.534288077062E+03   -0.57532E-04   -0.54366E-04  4480   0.616E-02    0.385E-01
DAV:  45    -0.534288077051E+03    0.10899E-07   -0.15405E-05  3152   0.137E-02
   1 F= -.53428808E+03 E0= -.53428808E+03  d E =-.526120E-30
  in kB      44.91571    44.06825    44.36675    -0.00000     0.00000     0.10666
  external pressure =       44.45 kB  Pullay stress =        0.00 kB

S156 at 5 GPa, as DFT relaxed it:
Cm; a 7.811, b 7.670, c 29.115, α 90.0, β 90.8, γ 90.0
Rb 2a 0.131 0.500 0.549
Rb 2a 0.118 0.500 0.285
Rb 2a 0.139 0.500 0.681
Rb 2a 0.124 0.500 0.417
Rb 2a 0.151 0.500 0.813
Rb 2a 0.114 0.500 0.153
Rb 2a 0.631 0.500 0.549
Rb 2a 0.617 0.500 0.285
Rb 2a 0.637 0.500 0.681
Rb 2a 0.624 0.500 0.417
Rb 2a 0.638 0.500 0.812
Rb 2a 0.606 0.500 0.152
Cu 4b 0.160 0.689 0.925
Cu 4b 0.914 0.249 0.978
Cu 2a 0.786 0.500 0.930
Cu 2a 0.861 0.500 0.032
Cu 2a 0.446 0.500 0.919
Cu 2a 0.346 0.500 0.042
Se 4b 0.897 0.266 0.880
Se 2a 0.117 0.500 0.990
Se 2a 0.594 0.500 0.995
Br 4b 0.864 0.251 0.219
Br 4b 0.871 0.250 0.351
Br 4b 0.891 0.252 0.747
Br 4b 0.884 0.250 0.615
Br 4b 0.877 0.250 0.483
Br 4b 0.857 0.258 0.090
Rb has 8 Se/Br at 3.27–3.42 Å; Cu has 3 or 4 Se/Br at 2.32–2.86 Å.

VASP's OSZICAR for S156 at 5 GPa, and the stress from its OUTCAR, to which the script adds a correction for the finite basis (the Pulay stress):
       N       E                     dE             d eps       ncg     rms          rms(c)
DAV:   1    -0.533905017054E+03   -0.53391E+03   -0.14733E-04  3896   0.541E-02    0.955E-02
DAV:   2    -0.533905014337E+03    0.27175E-05   -0.10156E-05  2272   0.396E-02    0.866E-02
DAV:   3    -0.533905015833E+03   -0.14967E-05   -0.14664E-05  2504   0.609E-02    0.661E-02
DAV:   4    -0.533905024913E+03   -0.90795E-05   -0.33052E-05  2712   0.453E-02    0.313E-02
DAV:   5    -0.533905016171E+03    0.87418E-05   -0.33972E-05  2792   0.955E-02
   1 F= -.53390502E+03 E0= -.53390502E+03  d E =-.281463E-14
  in kB      48.30465    48.40442    48.51868    -0.00000    -0.00000     0.00082
  external pressure =       48.41 kB  Pullay stress =        0.00 kB

S129 at 5 GPa, as DFT relaxed it:
P1; a 5.475, b 5.526, c 29.022, α 90.1, β 90.2, γ 90.0
Rb 0.606 0.063 0.452
Rb 0.610 0.063 0.716
Rb 0.603 0.061 0.319
Rb 0.608 0.063 0.584
Rb 0.602 0.054 0.188
Rb 0.610 0.062 0.848
Rb 0.105 0.563 0.452
Rb 0.111 0.563 0.716
Rb 0.102 0.563 0.319
Rb 0.108 0.563 0.584
Rb 0.096 0.566 0.187
Rb 0.116 0.566 0.848
Cu 0.794 0.854 0.078
Cu 0.109 0.062 0.029
Cu 0.268 0.735 0.077
Cu 0.299 0.818 0.964
Cu 0.476 0.197 0.076
Cu 0.880 0.710 0.001
Cu 0.903 0.405 0.071
Cu 0.870 0.304 0.968
Se 0.104 0.078 0.118
Se 0.611 0.028 0.005
Se 0.592 0.548 0.121
Se 0.219 0.476 0.010
Br 0.111 0.064 0.782
Br 0.109 0.063 0.650
Br 0.102 0.063 0.253
Br 0.104 0.063 0.385
Br 0.107 0.063 0.518
Br 0.109 0.069 0.908
Br 0.613 0.563 0.782
Br 0.609 0.563 0.650
Br 0.600 0.559 0.254
Br 0.604 0.562 0.386
Br 0.607 0.563 0.518
Br 0.622 0.560 0.914
Rb has 8 Se/Br at 3.23–3.46 Å; Cu has 2 to 4 Se/Br at 2.27–2.85 Å; Cu–Cu contacts of 2.43–2.45 Å.

VASP's OSZICAR for S129 at 5 GPa, and the stress from its OUTCAR, to which the script adds a correction for the finite basis (the Pulay stress):
       N       E                     dE             d eps       ncg     rms          rms(c)
DAV:   1     0.264943397526E+04    0.26494E+04   -0.14413E+05  3880   0.164E+03
DAV:   2    -0.244604255156E+03   -0.28940E+04   -0.27756E+04  5936   0.412E+02
DAV:   3    -0.628166606912E+03   -0.38356E+03   -0.35906E+03  5240   0.168E+02
DAV:   4    -0.682759719890E+03   -0.54593E+02   -0.51866E+02  6952   0.623E+01
DAV:   5    -0.687410287304E+03   -0.46506E+01   -0.44499E+01  5776   0.153E+01
DAV:   6    -0.688621542936E+03   -0.12113E+01   -0.11892E+01  7696   0.555E+00    0.292E+02
DAV:   7    -0.532245801510E+03    0.15638E+03   -0.47511E+02  6200   0.785E+01    0.704E+01
DAV:   8    -0.540767202742E+03   -0.85214E+01   -0.73965E+01  5296   0.183E+01    0.721E+01
DAV:   9    -0.553251522837E+03   -0.12484E+02   -0.13019E+01  5288   0.318E+01    0.148E+02
DAV:  10    -0.534543258310E+03    0.18708E+02   -0.40582E+01  5208   0.534E+01    0.282E+01
DAV:  11    -0.535007943909E+03   -0.46469E+00   -0.14089E+01  6472   0.121E+01    0.179E+01
DAV:  12    -0.534993572318E+03    0.14372E-01   -0.90668E-01  6088   0.362E+00    0.905E+00
DAV:  13    -0.535114275381E+03   -0.12070E+00   -0.20801E-01  5144   0.384E+00    0.108E+01
DAV:  14    -0.534911760439E+03    0.20251E+00   -0.38782E-01  5056   0.557E+00    0.117E+01
DAV:  15    -0.534941747545E+03   -0.29987E-01   -0.15449E-01  7104   0.187E+00    0.948E+00
DAV:  16    -0.534726354349E+03    0.21539E+00   -0.57259E-01  6496   0.283E+00    0.595E+01
DAV:  17    -0.534274984564E+03    0.45137E+00   -0.18224E+00  5504   0.641E+00    0.143E+01
DAV:  18    -0.534262809185E+03    0.12175E-01   -0.59577E-01  6792   0.340E+00    0.219E+01
DAV:  19    -0.534254610136E+03    0.81990E-02   -0.74108E-02  5432   0.138E+00    0.240E+01
DAV:  20    -0.534248622336E+03    0.59878E-02   -0.52640E-02  5552   0.172E+00    0.280E+01
DAV:  21    -0.534226742891E+03    0.21879E-01   -0.23072E-01  6176   0.266E+00    0.649E+00
DAV:  22    -0.534168406038E+03    0.58337E-01   -0.14623E-01  5200   0.195E+00    0.605E+00
DAV:  23    -0.534161122028E+03    0.72840E-02   -0.59218E-02  6472   0.113E+00    0.221E+00
DAV:  24    -0.534156490474E+03    0.46316E-02   -0.19894E-02  6368   0.790E-01    0.390E+00
DAV:  25    -0.534149418510E+03    0.70720E-02   -0.19426E-02  6664   0.982E-01    0.619E+00
DAV:  26    -0.534146631111E+03    0.27874E-02   -0.14922E-02  6376   0.660E-01    0.450E+00
DAV:  27    -0.534146513306E+03    0.11780E-03   -0.20676E-03  5248   0.198E-01    0.442E+00
DAV:  28    -0.534144984221E+03    0.15291E-02   -0.21286E-03  5456   0.377E-01    0.419E+00
DAV:  29    -0.534141547787E+03    0.34364E-02   -0.23588E-03  5632   0.607E-01    0.313E+00
DAV:  30    -0.534140452388E+03    0.10954E-02   -0.61219E-03  5376   0.401E-01    0.108E+00
DAV:  31    -0.534140696728E+03   -0.24434E-03   -0.19529E-03  5624   0.134E-01    0.631E-01
DAV:  32    -0.534140525009E+03    0.17172E-03   -0.94802E-05  5072   0.741E-02    0.540E-01
DAV:  33    -0.534140301378E+03    0.22363E-03   -0.24799E-04  5600   0.107E-01    0.299E-01
DAV:  34    -0.534139762188E+03    0.53919E-03   -0.42658E-04  6096   0.249E-01    0.658E-01
DAV:  35    -0.534139504481E+03    0.25771E-03   -0.54510E-04  6304   0.186E-01    0.528E-01
DAV:  36    -0.534139424191E+03    0.80290E-04   -0.49731E-04  6312   0.135E-01    0.540E-01
DAV:  37    -0.534139439616E+03   -0.15425E-04   -0.35142E-04  5416   0.557E-02    0.827E-01
DAV:  38    -0.534139410802E+03    0.28814E-04   -0.68498E-05  4904   0.498E-02    0.533E-01
DAV:  39    -0.534139376852E+03    0.33950E-04   -0.21227E-05  3320   0.603E-02    0.442E-01
DAV:  40    -0.534139355864E+03    0.20988E-04   -0.20347E-04  6320   0.143E-01    0.190E-01
DAV:  41    -0.534139374103E+03   -0.18239E-04   -0.18095E-04  4624   0.325E-02    0.300E-01
DAV:  42    -0.534139371877E+03    0.22263E-05   -0.16958E-05  3136   0.360E-02
   1 F= -.53413937E+03 E0= -.53413937E+03  d E =-.452931E-18
  in kB      47.29186    47.62573    47.44510     0.15688     0.01366     0.01742
  external pressure =       47.45 kB  Pullay stress =        0.00 kB

S1 at 5 GPa, as DFT relaxed it:
P1; a 5.357, b 5.655, c 29.999, α 90.0, β 93.9, γ 90.0
Rb 0.582 0.977 0.555
Rb 0.485 0.977 0.298
Rb 0.118 0.477 0.690
Rb 0.532 0.977 0.427
Rb 0.445 0.977 0.165
Rb 0.842 0.461 0.060
Rb 0.079 0.477 0.557
Rb 0.982 0.477 0.300
Rb 0.639 0.977 0.680
Rb 0.032 0.477 0.428
Rb 0.722 0.961 0.795
Rb 0.924 0.477 0.175
Cu 0.497 0.488 0.845
Cu 0.523 0.999 0.980
Cu 0.429 0.370 0.927
Cu 0.065 0.989 0.010
Cu 0.038 0.498 0.875
Cu 0.575 0.804 0.905
Cu 0.133 0.868 0.928
Cu 0.987 0.305 0.949
Se 0.748 0.208 0.885
Se 0.814 0.708 0.970
Se 0.243 0.822 0.852
Se 0.319 0.323 0.003
Br 0.963 0.977 0.232
Br 0.008 0.977 0.362
Br 0.617 0.463 0.762
Br 0.601 0.477 0.623
Br 0.057 0.977 0.491
Br 0.946 0.963 0.093
Br 0.455 0.477 0.238
Br 0.507 0.477 0.364
Br 0.177 0.978 0.740
Br 0.108 0.977 0.617
Br 0.556 0.477 0.493
Br 0.387 0.478 0.115
Rb has 7 or 8 Se/Br at 3.03–3.69 Å; Cu has 2 or 3 Se/Br at 2.26–2.63 Å.

VASP's OSZICAR for S1 at 5 GPa, and the stress from its OUTCAR, to which the script adds a correction for the finite basis (the Pulay stress):
       N       E                     dE             d eps       ncg     rms          rms(c)
DAV:   1    -0.538827836399E+03   -0.53883E+03   -0.20173E+01  6040   0.514E+01    0.621E+01
DAV:   2    -0.542708763136E+03   -0.38809E+01   -0.57022E+01  6376   0.723E+01    0.411E+01
DAV:   3    -0.532881781654E+03    0.98270E+01   -0.85289E+01  5920   0.551E+01    0.188E+01
DAV:   4    -0.533179325565E+03   -0.29754E+00   -0.15778E+01  6816   0.170E+01    0.165E+01
DAV:   5    -0.533025470305E+03    0.15386E+00   -0.20262E+00  6464   0.106E+01    0.134E+01
DAV:   6    -0.532939981713E+03    0.85489E-01   -0.89405E-01  6600   0.520E+00    0.128E+01
DAV:   7    -0.532967087659E+03   -0.27106E-01   -0.27928E-01  6248   0.192E+00    0.136E+01
DAV:   8    -0.532843264592E+03    0.12382E+00   -0.89157E-02  6968   0.370E+00    0.126E+01
DAV:   9    -0.532987349137E+03   -0.14408E+00   -0.89097E-01  7184   0.147E+01    0.109E+01
DAV:  10    -0.533055892668E+03   -0.68544E-01   -0.16711E+00  6264   0.460E+00    0.133E+01
DAV:  11    -0.532992066087E+03    0.63827E-01   -0.17570E-01  7032   0.185E+00    0.148E+01
DAV:  12    -0.532964049478E+03    0.28017E-01   -0.27026E-02  6656   0.823E-01    0.167E+01
DAV:  13    -0.532969704177E+03   -0.56547E-02   -0.88794E-03  6712   0.713E-01    0.186E+01
DAV:  14    -0.532933843588E+03    0.35861E-01   -0.36986E-02  6560   0.291E+00    0.232E+01
DAV:  15    -0.533015393103E+03   -0.81550E-01   -0.77835E-02  6440   0.123E+00    0.277E+01
DAV:  16    -0.533035797876E+03   -0.20405E-01   -0.18486E-02  7168   0.792E-01    0.305E+01
DAV:  17    -0.533009309549E+03    0.26488E-01   -0.94941E-03  5488   0.664E-01    0.287E+01
DAV:  18    -0.533036779956E+03   -0.27470E-01   -0.28489E-03  6440   0.312E-01    0.302E+01
DAV:  19    -0.533004324874E+03    0.32455E-01   -0.36361E-03  5720   0.432E-01    0.285E+01
DAV:  20    -0.532967504686E+03    0.36820E-01   -0.80139E-03  6944   0.386E-01    0.264E+01
DAV:  21    -0.532764846808E+03    0.20266E+00   -0.28441E-01  6464   0.260E+00    0.106E+01
DAV:  22    -0.532751040504E+03    0.13806E-01   -0.11260E-01  7152   0.110E+00    0.717E+00
DAV:  23    -0.532745291254E+03    0.57492E-02   -0.48489E-03  6024   0.467E-01    0.626E+00
DAV:  24    -0.532744994648E+03    0.29661E-03   -0.29260E-03  5560   0.240E-01    0.582E+00
DAV:  25    -0.532743666980E+03    0.13277E-02   -0.30514E-04  5576   0.240E-01    0.621E+00
DAV:  26    -0.532722760424E+03    0.20907E-01   -0.43462E-03  6944   0.142E+00    0.538E+00
DAV:  27    -0.532697458313E+03    0.25302E-01   -0.39182E-02  7072   0.201E+00    0.906E-01
DAV:  28    -0.532701110742E+03   -0.36524E-02   -0.41400E-02  5192   0.449E-01    0.700E-01
DAV:  29    -0.532701150044E+03   -0.39302E-04   -0.23352E-03  7152   0.169E-01    0.668E-01
DAV:  30    -0.532700599091E+03    0.55095E-03   -0.12298E-04  6000   0.930E-02    0.654E-01
DAV:  31    -0.532699703584E+03    0.89551E-03   -0.26583E-04  7056   0.166E-01    0.608E-01
DAV:  32    -0.532698281081E+03    0.14225E-02   -0.10361E-03  6808   0.396E-01    0.940E-01
DAV:  33    -0.532696258786E+03    0.20223E-02   -0.20846E-03  7096   0.592E-01    0.692E-01
DAV:  34    -0.532696187143E+03    0.71643E-04   -0.47416E-03  6088   0.252E-01    0.506E-01
DAV:  35    -0.532696261689E+03   -0.74545E-04   -0.88800E-04  5712   0.104E-01    0.507E-01
DAV:  36    -0.532696171683E+03    0.90005E-04   -0.53278E-05  4392   0.561E-02    0.508E-01
DAV:  37    -0.532695744953E+03    0.42673E-03   -0.31345E-04  7016   0.344E-01    0.469E-01
DAV:  38    -0.532695898394E+03   -0.15344E-03   -0.74531E-04  6248   0.196E-01    0.546E-01
DAV:  39    -0.532696187325E+03   -0.28893E-03   -0.14066E-03  5248   0.142E-01    0.771E-01
DAV:  40    -0.532696189011E+03   -0.16856E-05   -0.14575E-04  5784   0.401E-02    0.712E-01
DAV:  41    -0.532696167373E+03    0.21638E-04   -0.53762E-06  3128   0.175E-02    0.697E-01
DAV:  42    -0.532696149332E+03    0.18042E-04   -0.74200E-06  2752   0.979E-03    0.674E-01
DAV:  43    -0.532696126060E+03    0.23272E-04   -0.33926E-06  2688   0.943E-03    0.654E-01
DAV:  44    -0.532696056426E+03    0.69634E-04   -0.38480E-06  3296   0.269E-02    0.622E-01
DAV:  45    -0.532695587240E+03    0.46919E-03   -0.62077E-04  7064   0.230E-01    0.236E-01
DAV:  46    -0.532695650044E+03   -0.62804E-04   -0.79934E-04  5000   0.574E-02    0.127E-01
DAV:  47    -0.532695634678E+03    0.15367E-04   -0.78172E-05  5728   0.582E-02    0.256E-01
DAV:  48    -0.532695682565E+03   -0.47887E-04   -0.62694E-05  4560   0.616E-02    0.973E-02
DAV:  49    -0.532695728851E+03   -0.46286E-04   -0.10739E-04  5672   0.347E-02    0.142E-01
DAV:  50    -0.532695715264E+03    0.13587E-04   -0.15386E-05  2840   0.170E-02    0.147E-01
DAV:  51    -0.532695653715E+03    0.61549E-04   -0.64184E-05  4400   0.375E-02    0.154E-01
DAV:  52    -0.532695667873E+03   -0.14158E-04   -0.16192E-05  2976   0.226E-02    0.146E-01
DAV:  53    -0.532695654922E+03    0.12951E-04   -0.56249E-06  2616   0.224E-02    0.112E-01
DAV:  54    -0.532695631626E+03    0.23296E-04   -0.30958E-05  4280   0.332E-02    0.892E-02
DAV:  55    -0.532695631257E+03    0.36976E-06   -0.28814E-05  3728   0.138E-02
   1 F= -.53269563E+03 E0= -.53269563E+03  d E =-.323495E-17
  in kB      47.58772    47.73616    47.84862    -0.00016    -0.00567     0.00662
  external pressure =       47.72 kB  Pullay stress =        0.00 kB

Cu3Se2 at 5 GPa, as DFT relaxed it:
P-421m; a 6.132, b 6.132, c 4.303, α 90.0, β 90.0, γ 90.0
Cu 2a 0.000 0.000 0.000
Cu 4e 0.354 0.854 0.767
Se 4e 0.236 0.736 0.274
Cu has 4 Se at 2.36–2.47 Å.

VASP's OSZICAR for Cu3Se2 at 5 GPa, and the stress from its OUTCAR, to which the script adds a correction for the finite basis (the Pulay stress):
       N       E                     dE             d eps       ncg     rms          rms(c)
DAV:   1     0.879261644340E+03    0.87926E+03   -0.48126E+04 12752   0.179E+03
DAV:   2    -0.682693336181E+02   -0.94753E+03   -0.89328E+03 12580   0.502E+02
DAV:   3    -0.142241390579E+03   -0.73972E+02   -0.69360E+02 16112   0.156E+02
DAV:   4    -0.147867686203E+03   -0.56263E+01   -0.55515E+01 18952   0.485E+01
DAV:   5    -0.148055495888E+03   -0.18781E+00   -0.18733E+00 16548   0.752E+00
DAV:   6    -0.148061274356E+03   -0.57785E-02   -0.57741E-02 19412   0.121E+00    0.247E+01
DAV:   7    -0.121486283729E+03    0.26575E+02   -0.59861E+01 13640   0.929E+01    0.250E+01
DAV:   8    -0.121793250545E+03   -0.30697E+00   -0.53394E+00 17320   0.246E+01    0.161E+01
DAV:   9    -0.121724421034E+03    0.68830E-01   -0.17985E+00 15384   0.179E+01    0.485E+00
DAV:  10    -0.121685046544E+03    0.39374E-01   -0.18689E-01 17248   0.362E+00    0.252E+00
DAV:  11    -0.121666651482E+03    0.18395E-01   -0.26681E-01 20104   0.648E+00    0.819E-01
DAV:  12    -0.121671206247E+03   -0.45548E-02   -0.41747E-02 15296   0.190E+00    0.495E-01
DAV:  13    -0.121665094169E+03    0.61121E-02   -0.26656E-02 18536   0.218E+00    0.352E-01
DAV:  14    -0.121665382483E+03   -0.28831E-03   -0.64714E-03 15960   0.588E-01    0.220E-01
DAV:  15    -0.121665797573E+03   -0.41509E-03   -0.14123E-03 17996   0.294E-01    0.170E-01
DAV:  16    -0.121665993684E+03   -0.19611E-03   -0.26507E-04 18944   0.161E-01    0.931E-02
DAV:  17    -0.121666120606E+03   -0.12692E-03   -0.14098E-04 17768   0.115E-01    0.646E-02
DAV:  18    -0.121666163864E+03   -0.43257E-04   -0.34600E-05 15424   0.512E-02    0.669E-02
DAV:  19    -0.121666122233E+03    0.41630E-04   -0.12637E-05 11768   0.452E-02    0.763E-02
DAV:  20    -0.121666300654E+03   -0.17842E-03   -0.49311E-04 15728   0.250E-01    0.380E-02
DAV:  21    -0.121666369475E+03   -0.68821E-04   -0.18924E-04 17360   0.121E-01    0.351E-02
DAV:  22    -0.121666409579E+03   -0.40104E-04   -0.16931E-04 17956   0.121E-01    0.146E-02
DAV:  23    -0.121666434860E+03   -0.25281E-04   -0.63161E-05 16432   0.678E-02    0.178E-02
DAV:  24    -0.121666439748E+03   -0.48881E-05   -0.13526E-04 17040   0.115E-01    0.149E-02
DAV:  25    -0.121666450991E+03   -0.11243E-04   -0.51335E-05 17080   0.540E-02    0.602E-03
DAV:  26    -0.121666452216E+03   -0.12254E-05   -0.20431E-06  7028   0.135E-02
   1 F= -.12166645E+03 E0= -.12164313E+03  d E =-.466437E-01  mag=     0.0005
  in kB      41.71817    41.71817    42.81484     0.00000     0.00000     0.00000
  external pressure =       42.08 kB  Pullay stress =        0.00 kB

Cu at 5 GPa, as DFT relaxed it:
Fm-3m; a 3.525, b 3.525, c 3.525, α 90.0, β 90.0, γ 90.0
Cu 4a 0.000 0.000 0.000
Cu has 12 neighbours at 2.49 Å.

VASP's OSZICAR for Cu at 5 GPa, and the stress from its OUTCAR, to which the script adds a correction for the finite basis (the Pulay stress):
       N       E                     dE             d eps       ncg     rms          rms(c)
DAV:   1    -0.106142065572E+02   -0.10614E+02   -0.62123E-01  6008   0.832E+00    0.309E+00
DAV:   2    -0.105626662977E+02    0.51540E-01   -0.90402E-01  7300   0.104E+01    0.150E+00
DAV:   3    -0.105411926538E+02    0.21474E-01   -0.14431E-01  7244   0.390E+00    0.904E-02
DAV:   4    -0.105416346983E+02   -0.44204E-03   -0.14207E-03  7144   0.237E-01    0.389E-02
DAV:   5    -0.105416456773E+02   -0.10979E-04   -0.19030E-05  6572   0.539E-02    0.213E-02
DAV:   6    -0.105416398097E+02    0.58677E-05   -0.31759E-05  7156   0.484E-02    0.132E-03
DAV:   7    -0.105416400528E+02   -0.24318E-06   -0.40990E-07  6704   0.533E-03
   1 F= -.10541640E+02 E0= -.10540885E+02  d E =-.151018E-02
  in kB      37.85256    37.85256    37.85256     0.00000    -0.00000     0.00000
  external pressure =       37.85 kB  Pullay stress =        0.00 kB

RbBr at 5 GPa, as DFT relaxed it:
Pm-3m; a 3.859, b 3.859, c 3.859, α 90.0, β 90.0, γ 90.0
Rb 1a 0.000 0.000 0.000
Br 1b 0.500 0.500 0.500
Rb has 8 Br at 3.34 Å.

VASP's OSZICAR for RbBr at 5 GPa, and the stress from its OUTCAR, to which the script adds a correction for the finite basis (the Pulay stress):
       N       E                     dE             d eps       ncg     rms          rms(c)
DAV:   1    -0.327670954251E+02   -0.32767E+02   -0.46724E-01  1280   0.241E+00    0.450E+00
DAV:   2    -0.327638007662E+02    0.32947E-02   -0.25638E-02  2000   0.579E-01    0.239E+00
DAV:   3    -0.327631482832E+02    0.65248E-03   -0.12553E-02  1936   0.325E-01    0.324E+00
DAV:   4    -0.327628677219E+02    0.28056E-03   -0.11106E-03  2000   0.105E-01    0.138E+00
DAV:   5    -0.327629865622E+02   -0.11884E-03   -0.56682E-04  1888   0.824E-02    0.126E+00
DAV:   6    -0.327629471422E+02    0.39420E-04   -0.16378E-04  1984   0.300E-02    0.919E-02
DAV:   7    -0.327629488522E+02   -0.17100E-05   -0.21588E-06  1856   0.709E-03    0.458E-02
DAV:   8    -0.327629488405E+02    0.11745E-07   -0.87168E-07  1984   0.423E-03
   1 F= -.32762949E+02 E0= -.32762949E+02  d E =-.623125E-33
  in kB      49.69695    49.69695    49.69695     0.00000    -0.00000     0.00000
  external pressure =       49.70 kB  Pullay stress =        0.00 kB
